# The insertion of one atom for F1-1: K5Mn5Se3Br9

Its self-consistent runs, the preliminary ones and those for corrections included. Energies and band edges depend on the cutoff and k-points, and different programs and functionals share no zero
| Program | Functional | Cutoff (eV) | Cell | Å³/atom | k-points | Energy (eV) | Pressure (GPa) | Largest force (eV/Å) |
| --- | --- | --- | --- | --- | --- | --- | --- | --- |
| VASP | r2scan+rvv10 (spin) | 600 | K5Mn5Se3Br9Li1 | 29.783 | 6 | −316.90885 | −0.068 | 0.4781 |
| VASP | r2scan+rvv10 (spin) | 600 | K5Mn5Se3Br9Li1 | 29.783 | 6 | −316.90885 | −0.067 | 0.4784 |
| VASP | r2scan+rvv10 (spin) | 600 | K5Mn5Se3Br9Li1 | 29.300 | 6 | −317.21692 | −0.004 | 0.0237 |
| VASP | r2scan+rvv10 (spin) | 600 | K5Mn5Se3Br9Li1 | 31.049 | 6 | −316.86038 | 0.009 | 0.9687 |
| VASP | r2scan+rvv10 (spin) | 600 | K5Mn5Se3Br9Li1 | 31.049 | 6 | −316.86037 | 0.008 | 0.9686 |
| VASP | r2scan+rvv10 (spin) | 600 | K5Mn5Se3Br9Li1 | 30.206 | 6 | −317.01968 | 0.013 | 0.0246 |
| VASP | r2scan+rvv10 (spin) | 600 | K5Mn5Se3Br9Li1 | 29.283 | 6 | −317.21710 | −0.001 | 0.0173 |
| VASP | r2scan+rvv10 (spin) | 600 | K5Mn5Se3Br9Li1 | 29.383 | 6 | −317.30310 | −0.004 | 0.0337 |
| VASP | r2scan+rvv10 (spin) | 600 | K5Mn5Se3Br9Li1 | 29.384 | 6 | −317.30336 | 0.010 | 0.0129 |
| VASP | r2scan+rvv10 (spin) | 600 | K5Mn5Se3Br9Li1 | 29.384 | 12 | −317.30877 | 0.026 | 0.0118 |
| VASP | r2scan+rvv10 (spin) | 600 | K5Mn5Se3Br9 | 29.598 | 6 | −312.61493 | −0.011 | 0.0060 |
| VASP | r2scan+rvv10 (spin) | 600 | K5Mn5Se3Br9 | 29.598 | 9 | −312.62103 | 0.034 | 0.0062 |
| VASP | r2scan+rvv10 (spin) | 600 | K5Mn5Se3Br9 | 29.600 | 6 | −312.61504 | −0.001 | 0.0083 |
| VASP | r2scan+rvv10 (spin) | 600 | K5Mn5Se3Br9 | 29.600 | 12 | −312.62104 | 0.037 | 0.0088 |
